# Excerpts of the DFT runs: SrSn3PbTe9

Calculated with VASP (r²SCAN+rVV10).

The nominal charges in SrSn3PbTe9 are Sr +2, Sn +4, Pb +4 and Te -2.

VASP, the last line of OSZICAR for every state that had DFT:
polymorph F1, state S7, 42 atoms: 1 F= -.11456443E+04 E0= -.11456157E+04  d E =-.572906E-01
    E0 / atoms = -1145.61570 / 42 = -27.27656 eV
polymorph F1, state S1, 42 atoms: 1 F= -.11456231E+04 E0= -.11455936E+04  d E =-.588886E-01
    E0 / atoms = -1145.59360 / 42 = -27.27604 eV
polymorph F1, state F1-1, 14 atoms: 1 F= -.38184484E+03 E0= -.38183385E+03  d E =-.219676E-01
    E0 / atoms = -381.83385 / 14 = -27.27385 eV
polymorph F1, state F1-39, 56 atoms: 1 F= -.15273043E+04 E0= -.15272676E+04  d E =-.734667E-01
    E0 / atoms = -1527.26760 / 56 = -27.27264 eV
polymorph F1, state F2-1, 56 atoms: 1 F= -.15272590E+04 E0= -.15272181E+04  d E =-.816684E-01
    E0 / atoms = -1527.21810 / 56 = -27.27175 eV
polymorph F3, state F3-1, 42 atoms: 1 F= -.11453185E+04 E0= -.11452884E+04  d E =-.601121E-01
    E0 / atoms = -1145.28840 / 42 = -27.26877 eV
polymorph F1, state F1-1072, 56 atoms: 1 F= -.15270652E+04 E0= -.15270233E+04  d E =-.836608E-01
    E0 / atoms = -1527.02330 / 56 = -27.26827 eV
polymorph F1, state F2-327, 56 atoms: 1 F= -.15269303E+04 E0= -.15268893E+04  d E =-.820299E-01
    E0 / atoms = -1526.88930 / 56 = -27.26588 eV
polymorph F1, state F1-483, 56 atoms: 1 F= -.15269333E+04 E0= -.15268795E+04  d E =-.107555E+00
    E0 / atoms = -1526.87950 / 56 = -27.26571 eV
polymorph F3, state F3-48, 42 atoms: 1 F= -.11451301E+04 E0= -.11451005E+04  d E =-.591214E-01
    E0 / atoms = -1145.10050 / 42 = -27.26430 eV
polymorph F1, state F1-1917, 56 atoms: 1 F= -.15267283E+04 E0= -.15266902E+04  d E =-.763250E-01
    E0 / atoms = -1526.69020 / 56 = -27.26233 eV
polymorph F3, state F3-301, 42 atoms: 1 F= -.11449028E+04 E0= -.11448713E+04  d E =-.628795E-01
    E0 / atoms = -1144.87130 / 42 = -27.25884 eV
polymorph F3, state F3-527, 42 atoms: 1 F= -.11448585E+04 E0= -.11448321E+04  d E =-.528153E-01
    E0 / atoms = -1144.83210 / 42 = -27.25791 eV
polymorph S1285, state S1285, 14 atoms: 1 F= -.38159049E+03 E0= -.38157993E+03  d E =-.211270E-01
    E0 / atoms = -381.57993 / 14 = -27.25571 eV
polymorph F1, state F1-SQS, 56 atoms: 1 F= -.15254865E+04 E0= -.15254524E+04  d E =-.682834E-01
    E0 / atoms = -1525.45240 / 56 = -27.24022 eV

VASP's OSZICAR for state S7:
       N       E                     dE             d eps       ncg     rms          rms(c)
DAV:   1    -0.115447015487E+04   -0.11545E+04   -0.35363E+01 20280   0.412E+01    0.274E+01
DAV:   2    -0.117483328545E+04   -0.20363E+02   -0.14988E+02 21740   0.421E+01    0.251E+01
DAV:   3    -0.114429532993E+04    0.30538E+02   -0.94824E+01 21480   0.272E+01    0.196E+01
DAV:   4    -0.114633013917E+04   -0.20348E+01   -0.75742E+00 22740   0.943E+00    0.110E+01
DAV:   5    -0.114566232210E+04    0.66782E+00   -0.94358E-01 23270   0.586E+00    0.258E+00
DAV:   6    -0.114573642399E+04   -0.74102E-01   -0.19302E+00 22090   0.501E+00    0.326E+00
DAV:   7    -0.114563718847E+04    0.99236E-01   -0.53571E-01 22510   0.418E+00    0.256E+00
DAV:   8    -0.114565462954E+04   -0.17441E-01   -0.15892E-01 22990   0.134E+00    0.317E+00
DAV:   9    -0.114565212970E+04    0.24998E-02   -0.94897E-03 22940   0.823E-01    0.364E+00
DAV:  10    -0.114565289129E+04   -0.76159E-03   -0.45865E-03 18720   0.236E-01    0.386E+00
DAV:  11    -0.114565257034E+04    0.32096E-03   -0.83995E-04 19020   0.205E-01    0.364E+00
DAV:  12    -0.114565255694E+04    0.13395E-04   -0.80697E-04 19320   0.848E-02    0.361E+00
DAV:  13    -0.114565660822E+04   -0.40513E-02   -0.19339E-02 21970   0.574E-01    0.513E+00
DAV:  14    -0.114569544735E+04   -0.38839E-01   -0.11122E-01 20700   0.954E-01    0.934E+00
DAV:  15    -0.114567631620E+04    0.19131E-01   -0.23229E-02 21870   0.769E-01    0.912E+00
DAV:  16    -0.114567081352E+04    0.55027E-02   -0.53177E-03 21640   0.289E-01    0.886E+00
DAV:  17    -0.114565898435E+04    0.11829E-01   -0.38766E-03 22040   0.257E-01    0.795E+00
DAV:  18    -0.114564067752E+04    0.18307E-01   -0.58104E-02 20010   0.711E-01    0.467E+00
DAV:  19    -0.114564482078E+04   -0.41433E-02   -0.37263E-02 23100   0.521E-01    0.363E+00
DAV:  20    -0.114565060302E+04   -0.57822E-02   -0.66372E-03 22310   0.428E-01    0.303E+00
DAV:  21    -0.114565239422E+04   -0.17912E-02   -0.91225E-03 21720   0.574E-01    0.241E+00
DAV:  22    -0.114564790260E+04    0.44916E-02   -0.24970E-03 22600   0.274E-01    0.183E+00
DAV:  23    -0.114564555282E+04    0.23498E-02   -0.48474E-03 20190   0.193E-01    0.111E+00
DAV:  24    -0.114564480323E+04    0.74959E-03   -0.13209E-03 20410   0.142E-01    0.709E-01
DAV:  25    -0.114564553463E+04   -0.73140E-03   -0.98969E-04 19800   0.128E-01    0.151E+00
DAV:  26    -0.114564555335E+04   -0.18718E-04   -0.14955E-04 17440   0.642E-02    0.146E+00
DAV:  27    -0.114564483225E+04    0.72110E-03   -0.24846E-04 15920   0.694E-02    0.118E+00
DAV:  28    -0.114564429647E+04    0.53578E-03   -0.12818E-03 19630   0.976E-02    0.660E-01
DAV:  29    -0.114564436984E+04   -0.73366E-04   -0.27724E-04 17140   0.709E-02    0.514E-01
DAV:  30    -0.114564428945E+04    0.80387E-04   -0.53406E-05 11950   0.443E-02    0.358E-01
DAV:  31    -0.114564430358E+04   -0.14134E-04   -0.53983E-04 17730   0.677E-02    0.737E-02
DAV:  32    -0.114564430913E+04   -0.55482E-05   -0.10851E-04 14700   0.611E-02
   1 F= -.11456443E+04 E0= -.11456157E+04  d E =-.572906E-01

VASP's OUTCAR for state S7, positions and forces, with the atoms in the order Sr Sr Sr Sn Sn Sn Sn Sn Sn Sn Sn Sn Te Te Te Te Te Te Te Te Te Te Te Te Te Te Te Te Te Te Te Te Te Te Te Te Te Te Te Pb Pb Pb:
 POSITION                                       TOTAL-FORCE (eV/Angst)
 -----------------------------------------------------------------------------------
      3.96633     12.50556     10.31965        -0.003217     -0.003028      0.006047
      3.95961      3.43218     10.31096        -0.004172     -0.005892      0.017284
      4.01580      7.98253     10.39647        -0.003647      0.000587      0.003910
      3.58818      3.46902      1.12760        -0.000869      0.010774     -0.004073
      3.97347     16.95050     17.36349        -0.005843      0.009852     -0.002346
      1.66057      5.65819     20.54769         0.000870      0.001141      0.003723
      3.60549      7.96445      1.13017         0.003099      0.002889     -0.002904
      1.68743     10.16958     20.62346         0.004495      0.000646      0.008473
      3.60745     12.46506      1.11883        -0.006923      0.013313      0.000078
      3.95658     12.49361     17.38819         0.001604      0.004704      0.009057
      1.69179     14.69377     20.62098         0.005946     -0.001212      0.003317
      0.94175      1.19248      4.34865        -0.003147     -0.003959     -0.033380
      1.70688      5.63799     17.33580         0.001021     -0.007551      0.002982
      3.45309      3.44885      4.05032         0.012136      0.002607      0.005113
      1.75482     10.25305     11.21024        -0.003251      0.000469      0.001376
      3.95000      7.95039     20.50211         0.002704     -0.004620     -0.006784
      4.19912     14.76004      7.53623        -0.016089     -0.007067     -0.009036
      1.82514     14.72019     14.09250        -0.002090      0.007714     -0.001744
      1.36362      5.74872      1.05288        -0.003826     -0.013655      0.002528
      3.77298     12.48490     14.07890         0.008340     -0.005732      0.001997
      1.63222     12.52264      7.64499         0.011204     -0.000302      0.000808
      1.72924     10.30958     17.31928        -0.000284     -0.008414     -0.000096
      3.46112      7.97542      4.03907         0.010315      0.003221      0.001350
      1.74102     14.75049     11.22266        -0.000802      0.000843     -0.006319
      3.95570     12.47182     20.47492        -0.000613      0.000980     -0.013941
      3.83114      5.74677      7.67892         0.013238      0.009606      0.012531
      1.52202      5.69030     14.03710         0.008189     -0.001875      0.012690
      1.37210     10.25657      1.05225        -0.010336     -0.006191      0.000993
      4.06974      3.46553     14.06398        -0.005325      0.001338     -0.005840
      1.62958      3.43383      7.63974         0.003704     -0.015862      0.004651
      1.73869     14.75143     17.32467        -0.002591     -0.009587      0.000040
      3.46608     12.50700      4.03866         0.015447      0.005743      0.004270
      1.74617      5.69311     11.19616        -0.000168      0.001439     -0.009743
      3.96100     16.99758     20.48002         0.001273     -0.000856     -0.003165
      3.84906     10.20505      7.66972         0.014789      0.000893      0.010385
      1.84675     10.26502     14.07285        -0.000840     -0.001676      0.000422
      1.34357      1.22085      1.08481        -0.000033     -0.007882     -0.002062
      4.06236      7.93996     14.03320        -0.004168     -0.001803      0.000944
      1.89467      7.97573      7.68701        -0.023942      0.012471     -0.001599
      0.97162      5.69706      4.80914        -0.010277     -0.000000     -0.012689
      3.94965      7.95028     17.31320         0.007864      0.016136      0.007772
      0.97898     10.24278      4.79758        -0.013784     -0.000200     -0.007021
 -----------------------------------------------------------------------------------
    total drift:                               -0.002815     -0.000625     -0.004615
